# HSE06 under pressure for F1-1: SrEuCdSe3O9

Its self-consistent runs, the preliminary ones and those for corrections included. Energies and band edges depend on the program, functional, cutoff and k-points. A gap that is reported also takes in k-points off these meshes
| Program | Functional | Cutoff (eV) | Cell | Å³/atom | k-points | Energy (eV) | Band edges on its mesh (eV) | Pressure (GPa) | Largest force (eV/Å) |
| --- | --- | --- | --- | --- | --- | --- | --- | --- | --- |
| Our DFT code | r2scan+rvv10 (spin) | 500 | Sr4Eu4Cd4Se12O36 | 14.784 | 26 | −168581.20597 |  | −0.026 | 0.0012 |
| Our DFT code | r2scan+rvv10 (spin) | 500 | Sr4Eu4Cd4Se12O36 | 14.932 | 26 | −168581.17560 |  | −0.660 | 0.0008 |
| Our DFT code | r2scan+rvv10 (spin) | 500 | Sr4Eu4Cd4Se12O36 | 14.932 | 26 | −168581.17762 |  | −0.657 | 0.0011 |
| Our DFT code | r2scan+rvv10 (spin) | 500 | Sr4Eu4Cd4Se12O36 | 14.932 | 26 | −168581.17521 |  | −0.711 | 0.0015 |
| Our DFT code | r2scan+rvv10 (spin) | 500 | Sr4Eu4Cd4Se12O36 | 14.784 | 26 | −168581.18419 |  | 0.044 | 0.0010 |
| Our DFT code | r2scan+rvv10 (spin) | 500 | Sr4Eu4Cd4Se12O36 | 14.784 | 26 | −168581.18748 |  | −0.119 | 0.0013 |
| Our DFT code | r2scan+rvv10 (spin) | 500 | Sr4Eu4Cd4Se12O36 | 14.784 | 26 | −168581.19030 |  | −0.190 | 0.0013 |
| Our DFT code | r2scan+rvv10 (spin) | 500 | Sr4Eu4Cd4Se12O36 | 14.637 | 26 | −168581.19122 |  | 0.569 | 0.0011 |
| Our DFT code | r2scan+rvv10 (spin) | 500 | Sr4Eu4Cd4Se12O36 | 14.932 | 26 | −168581.18873 |  | −0.595 | 0.0015 |
| Our DFT code | r2scan+rvv10 (spin) | 500 | Sr4Eu4Cd4Se12O36 | 14.637 | 26 | −168581.19121 |  | 0.567 | 0.0011 |
| Our DFT code | r2scan+rvv10 (spin) | 500 | Sr4Eu4Cd4Se12O36 | 14.932 | 26 | −168581.18874 |  | −0.593 | 0.0016 |
| Our DFT code | hse06 (spin) | 500 | Sr4Eu4Cd4Se12O36 | 14.784 | 6 | −168364.06163 | 9.9711 11.7071 |  |  |
| Our DFT code | r2scan+rvv10 (spin) | 500 | Sr4Eu4Cd4Se12O36 | 14.637 | 26 | −168581.19121 |  |  |  |
| Our DFT code | r2scan+rvv10 (spin) | 500 | Sr4Eu4Cd4Se12O36 | 14.784 | 26 | −168581.20597 |  |  |  |
| Our DFT code | r2scan+rvv10 (spin) | 500 | Sr4Eu4Cd4Se12O36 | 14.932 | 26 | −168581.18874 |  |  |  |
| Our DFT code | hse06 (spin) | 500 | Sr4Eu4Cd4Se12O36 | 14.637 | 6 | −168363.98927 | 10.0977 11.8906 |  |  |
| Our DFT code | hse06 (spin) | 500 | Sr4Eu4Cd4Se12O36 | 14.784 | 6 | −168364.15290 | 9.9417 11.7415 |  |  |
| Our DFT code | hse06 (spin) | 500 | Sr4Eu4Cd4Se12O36 | 14.932 | 6 | −168364.28342 | 9.7868 11.5925 |  |  |
